# Inelastic neutron scattering: Ge2Bi3Sb3F32, polymorph S8

The nominal charges in Ge2Bi3Sb3F32 are Ge +4, Bi +3, Sb +5 and F -1.

Inelastic neutron scattering of polymorph S8: peaks of a powder's coherent one-phonon spectrum at 20 K, from the learned potential's phonons, averaged over Q from 2 to 10 1/Å
A peak is a bin, 1.23 meV wide, that stands over three combined standard errors above the dip between it and any higher one. The search starts after the first bin that lies wholly above 0.1 THz, and at most the ten highest are listed.
| Energy (meV) | THz | S (fm² per meV and atom) | Standard error of S over ten batches of directions |
| --- | --- | --- | --- |
| 5.5 | 1.34 | 0.2764 | ±0.0023 |
| 15.4 | 3.72 | 0.1124 | ±0.0013 |
| 20.3 | 4.90 | 0.0645 | ±0.0005 |
| 24.0 | 5.80 | 0.0898 | ±0.0008 |
| 30.1 | 7.28 | 0.0454 | ±0.0006 |
| 32.6 | 7.88 | 0.0719 | ±0.0008 |
| 35.0 | 8.47 | 0.0754 | ±0.0012 |
| 48.6 | 11.74 | 0.0248 | ±0.0004 |
| 52.2 | 12.63 | 0.0223 | ±0.0004 |
| 62.1 | 15.01 | 0.0238 | ±0.0004 |

Limits and warnings
The bars cover the sampling alone. Incoherent scattering, absorption, scattering by several phonons and the modes' widths are left out, as is which Q and E an instrument can reach.
With the force constants interpolated between the supercell's own wave vectors, S8 has imaginary modes down to 0.24i THz, which are left out of any sum that meets them. At q = (0, 1/8, 1/8) in the conventional cell's reciprocal axes, interpolation gives 0.24i THz, and a supercell that holds that wave vector gives 0.25 THz. So that mode is an artefact of the interpolation.
In S8 48% of the rms force at 600 K isn't harmonic, so its values at that temperature and above are rough.
No separate long-range electric term is added to the phonons, so the splitting of longitudinal from transverse optical modes is missing at Γ and rough near it.

Wall time and hardware
The phonons, the pair distributions and the neutron spectra together, in the learned potential, for S8 (40 atoms in the cell): 75 s on one H100 and 20 CPU cores, both shared with up to five other calculations.
